# A pull to the peak of the stress for F1-1: BaSr2Br3Cl3

Its self-consistent runs. A gap that is reported also takes in k-points off these meshes
| Program | Functional | Cutoff (eV) | Cell | Å³/atom | k-points | Energy (eV) | Band edges on its mesh (eV) | Pressure (GPa) | Largest force (eV/Å) |
| --- | --- | --- | --- | --- | --- | --- | --- | --- | --- |
| Our DFT code | r2scan+rvv10 | 500 | Ba4Sr8Br12Cl12 | 28.503 | 10 | −98868.06848 | 4.1306 9.1645 | −0.212 | 0.0015 |
| Our DFT code | r2scan+rvv10 | 500 | Ba4Sr8Br12Cl12 | 28.789 | 10 | −98868.04747 | 4.0305 9.0733 | −0.582 | 0.0020 |
| Our DFT code | r2scan+rvv10 | 500 | Ba4Sr8Br12Cl12 | 28.789 | 10 | −98868.04340 | 4.0160 9.0593 | −0.600 | 0.0010 |
| Our DFT code | r2scan+rvv10 | 500 | Ba4Sr8Br12Cl12 | 28.501 | 10 | −98868.06094 | 4.1433 9.1759 | −0.185 | 0.0008 |
| Our DFT code | r2scan+rvv10 | 500 | Ba4Sr8Br12Cl12 | 28.501 | 10 | −98868.05659 | 4.1360 9.1565 | −0.201 | 0.0009 |
| Our DFT code | r2scan+rvv10 | 500 | Ba4Sr8Br12Cl12 | 28.501 | 10 | −98868.05569 | 4.1406 9.1397 | −0.204 | 0.0014 |
| Our DFT code | r2scan+rvv10 | 500 | Ba4Sr8Br12Cl12 | 28.476 | 10 | −98868.06965 | 4.1424 9.1838 | −0.171 | 0.0017 |
| Our DFT code | r2scan+rvv10 | 500 | Ba4Sr8Br12Cl12 | 28.744 | 10 | −98867.85588 | 4.0717 9.1800 | −0.360 | 0.0011 |
| Our DFT code | r2scan+rvv10 | 500 | Ba4Sr8Br12Cl12 | 28.889 | 10 | −98867.86045 | 4.0169 9.1180 | −0.555 | 0.0017 |
| Our DFT code | r2scan+rvv10 | 500 | Ba4Sr8Br12Cl12 | 29.404 | 10 | −98867.34225 | 3.8493 9.0698 | −0.795 | 0.0016 |
| Our DFT code | r2scan+rvv10 | 500 | Ba4Sr8Br12Cl12 | 29.422 | 10 | −98867.34622 | 3.8456 9.0616 | −0.792 | 0.0012 |
| Our DFT code | r2scan+rvv10 | 500 | Ba4Sr8Br12Cl12 | 29.424 | 10 | −98867.34649 | 3.8460 9.0621 | −0.786 | 0.0018 |
| Our DFT code | r2scan+rvv10 | 500 | Ba4Sr8Br12Cl12 | 29.918 | 10 | −98866.75178 | 3.6866 8.9650 | −0.754 | 0.0017 |
| Our DFT code | r2scan+rvv10 | 500 | Ba4Sr8Br12Cl12 | 30.006 | 10 | −98866.75456 | 3.6578 8.9278 | −0.841 | 0.0008 |
| Our DFT code | r2scan+rvv10 | 500 | Ba4Sr8Br12Cl12 | 30.021 | 10 | −98866.75494 | 3.6508 8.9220 | −0.850 | 0.0014 |
| Our DFT code | r2scan+rvv10 | 500 | Ba4Sr8Br12Cl12 | 30.579 | 10 | −98866.10868 | 3.5400 8.6781 | −0.923 | 0.0018 |
| Our DFT code | r2scan+rvv10 | 500 | Ba4Sr8Br12Cl12 | 30.642 | 10 | −98866.12122 | 3.5122 8.6599 | −0.946 | 0.0007 |
| Our DFT code | r2scan+rvv10 | 500 | Ba4Sr8Br12Cl12 | 30.656 | 10 | −98866.12553 | 3.5024 8.6609 | −0.932 | 0.0008 |
| Our DFT code | r2scan+rvv10 | 500 | Ba4Sr8Br12Cl12 | 30.642 | 10 | −98866.12582 | 3.5079 8.6669 | −0.919 | 0.0016 |
| Our DFT code | r2scan+rvv10 | 500 | Ba4Sr8Br12Cl12 | 31.202 | 10 | −98865.46525 | 3.3873 8.4237 | −1.053 | 0.0010 |
| Our DFT code | r2scan+rvv10 | 500 | Ba4Sr8Br12Cl12 | 31.125 | 10 | −98865.47915 | 3.3910 8.4635 | −1.001 | 0.0019 |
| Our DFT code | r2scan+rvv10 | 500 | Ba4Sr8Br12Cl12 | 31.043 | 10 | −98865.48424 | 3.4062 8.5022 | −0.961 | 0.0018 |
| Our DFT code | r2scan+rvv10 | 500 | Ba4Sr8Br12Cl12 | 30.950 | 10 | −98865.48708 | 3.4265 8.5449 | −0.923 | 0.0022 |
| Our DFT code | r2scan+rvv10 | 500 | Ba4Sr8Br12Cl12 | 30.900 | 10 | −98865.48780 | 3.4386 8.5679 | −0.906 | 0.0014 |
| Our DFT code | r2scan+rvv10 | 500 | Ba4Sr8Br12Cl12 | 31.024 | 10 | −98864.90194 | 3.3632 8.4555 | −0.937 | 0.0010 |
| Our DFT code | r2scan+rvv10 | 500 | Ba4Sr8Br12Cl12 | 31.172 | 10 | −98864.90166 | 3.3613 8.3910 | −0.977 | 0.0020 |
| Our DFT code | r2scan+rvv10 | 500 | Ba4Sr8Br12Cl12 | 30.979 | 10 | −98864.91994 | 3.3930 8.4774 | −0.902 | 0.0015 |
| Our DFT code | r2scan+rvv10 | 500 | Ba4Sr8Br12Cl12 | 30.762 | 10 | −98864.93132 | 3.4313 8.5793 | −0.816 | 0.0018 |
| Our DFT code | r2scan+rvv10 | 500 | Ba4Sr8Br12Cl12 | 30.782 | 10 | −98864.93360 | 3.4274 8.5738 | −0.854 | 0.0016 |
| Our DFT code | r2scan+rvv10 | 500 | Ba4Sr8Br12Cl12 | 30.690 | 10 | −98864.94548 | 3.4220 8.5669 | −0.913 | 0.0015 |
| Our DFT code | r2scan+rvv10 | 500 | Ba4Sr8Br12Cl12 | 30.394 | 10 | −98864.92480 | 3.5339 8.6100 | −0.544 | 0.0018 |
| Our DFT code | r2scan+rvv10 | 500 | Ba4Sr8Br12Cl12 | 30.701 | 10 | −98864.95566 | 3.4228 8.5503 | −0.927 | 0.0013 |
| Our DFT code | r2scan+rvv10 | 500 | Ba4Sr8Br12Cl12 | 30.636 | 10 | −98864.96616 | 3.4388 8.5507 | −0.846 | 0.0020 |
| Our DFT code | r2scan+rvv10 | 500 | Ba4Sr8Br12Cl12 | 30.672 | 10 | −98864.97049 | 3.4303 8.5368 | −0.817 | 0.0012 |
| Our DFT code | r2scan+rvv10 | 500 | Ba4Sr8Br12Cl12 | 30.701 | 10 | −98864.97333 | 3.4173 8.5298 | −0.848 | 0.0023 |
| Our DFT code | r2scan+rvv10 | 500 | Ba4Sr8Br12Cl12 | 30.737 | 10 | −98864.97616 | 3.4032 8.5216 | −0.862 | 0.0010 |
| Our DFT code | r2scan+rvv10 | 500 | Ba4Sr8Br12Cl12 | 30.340 | 10 | −98866.44480 | 3.5672 8.7892 | −0.885 | 0.0023 |
| Our DFT code | r2scan+rvv10 | 500 | Ba4Sr8Br12Cl12 | 30.331 | 10 | −98866.44483 | 3.5718 8.7918 | −0.880 | 0.0007 |
| Our DFT code | r2scan+rvv10 | 500 | Ba4Sr8Br12Cl12 | 30.489 | 10 | −98866.28620 | 3.5369 8.7283 | −0.898 | 0.0022 |
